# Phonons of S473 in DFT: Mn2Si3S9O

Calculated with VASP (r²SCAN+rVV10) and phonopy.

## The displacements

| Run | Atom | Displacement (Å) | Energy above the undisplaced cell (meV) | Restoring force over displacement (eV/Å²) | Electronic steps |
| --- | --- | --- | --- | --- | --- |
| 1 | O 1 | 0.0019 −0.0093 −0.0176 | 2.81 | 12.579 | 25 |
| 2 | O 1 | −0.0015 −0.0145 0.0137 | 1.63 | 9.283 | 25 |
| 3 | O 1 | −0.0199 0.0023 0.0002 | 9.32 | 48.278 | 25 |
| 4 | Si 4 | 0.0019 −0.0093 −0.0176 | 3.64 | 18.613 | 26 |
| 5 | Si 4 | −0.0015 −0.0145 0.0137 | 3.64 | 18.040 | 25 |
| 6 | Si 4 | −0.0199 0.0023 0.0002 | 4.11 | 20.804 | 25 |
| 7 | Si 7 | 0.0019 −0.0093 −0.0176 | 4.90 | 24.598 | 25 |
| 8 | Si 7 | −0.0015 −0.0145 0.0137 | 4.60 | 23.065 | 25 |
| 9 | Si 7 | −0.0199 0.0023 0.0002 | 5.95 | 29.151 | 25 |
| 10 | Si 10 | 0.0019 −0.0093 −0.0176 | 4.54 | 22.007 | 25 |
| 11 | Si 10 | −0.0015 −0.0145 0.0137 | 4.04 | 20.592 | 25 |
| 12 | Si 10 | −0.0199 0.0023 0.0002 | 7.22 | 36.542 | 25 |
| 13 | S 13 | 0.0019 −0.0093 −0.0176 | 2.56 | 13.056 | 25 |
| 14 | S 13 | −0.0015 −0.0145 0.0137 | 3.02 | 14.996 | 25 |
| 15 | S 13 | −0.0199 0.0023 0.0002 | 1.30 | 6.441 | 25 |
| 16 | S 16 | 0.0019 −0.0093 −0.0176 | 2.69 | 12.063 | 25 |
| 17 | S 16 | −0.0015 −0.0145 0.0137 | 2.27 | 12.278 | 25 |
| 18 | S 16 | −0.0199 0.0023 0.0002 | 1.13 | 5.041 | 25 |
| 19 | S 19 | 0.0019 −0.0093 −0.0176 | 2.42 | 13.178 | 25 |
| 20 | S 19 | −0.0015 −0.0145 0.0137 | 2.00 | 9.211 | 25 |
| 21 | S 19 | −0.0199 0.0023 0.0002 | 3.26 | 15.438 | 25 |
| 22 | S 22 | 0.0019 −0.0093 −0.0176 | 0.77 | 6.178 | 26 |
| 23 | S 22 | −0.0015 −0.0145 0.0137 | 1.64 | 6.149 | 25 |
| 24 | S 22 | −0.0199 0.0023 0.0002 | 3.17 | 17.665 | 25 |
| 25 | S 25 | 0.0019 −0.0093 −0.0176 | 2.30 | 12.707 | 25 |
| 26 | S 25 | −0.0015 −0.0145 0.0137 | 2.31 | 10.745 | 25 |
| 27 | S 25 | −0.0199 0.0023 0.0002 | 1.76 | 8.010 | 25 |
| 28 | S 28 | 0.0019 −0.0093 −0.0176 | 1.57 | 8.031 | 25 |
| 29 | S 28 | −0.0015 −0.0145 0.0137 | 1.69 | 8.175 | 25 |
| 30 | S 28 | −0.0199 0.0023 0.0002 | 2.23 | 12.444 | 25 |
| 31 | S 31 | 0.0019 −0.0093 −0.0176 | 1.76 | 6.134 | 25 |
| 32 | S 31 | −0.0015 −0.0145 0.0137 | 0.95 | 6.891 | 26 |
| 33 | S 31 | −0.0199 0.0023 0.0002 | 1.84 | 8.584 | 26 |
| 34 | S 34 | 0.0019 −0.0093 −0.0176 | 3.06 | 14.844 | 25 |
| 35 | S 34 | −0.0015 −0.0145 0.0137 | 2.79 | 14.245 | 25 |
| 36 | S 34 | −0.0199 0.0023 0.0002 | 0.78 | 3.374 | 25 |
| 37 | S 37 | 0.0019 −0.0093 −0.0176 | 0.50 | 5.060 | 26 |
| 38 | S 37 | −0.0015 −0.0145 0.0137 | 1.20 | 3.861 | 25 |
| 39 | S 37 | −0.0199 0.0023 0.0002 | 4.02 | 17.725 | 25 |
| 40 | Mn 40 | 0.0019 −0.0093 −0.0176 | 1.89 | 7.223 | 25 |
| 41 | Mn 40 | −0.0015 −0.0145 0.0137 | 1.37 | 8.164 | 25 |
| 42 | Mn 40 | −0.0199 0.0023 0.0002 | 1.72 | 8.671 | 25 |
| 43 | Mn 43 | 0.0019 −0.0093 −0.0176 | 1.48 | 7.708 | 25 |
| 44 | Mn 43 | −0.0015 −0.0145 0.0137 | 1.84 | 9.826 | 25 |
| 45 | Mn 43 | −0.0199 0.0023 0.0002 | 2.05 | 11.143 | 25 |
| 46 | O 1 | −0.0019 0.0093 0.0176 | 2.30 | 12.964 | 25 |
| 47 | O 1 | 0.0015 0.0145 −0.0137 | 2.06 | 9.189 | 25 |
| 48 | O 1 | 0.0199 −0.0023 −0.0002 | 10.26 | 49.683 | 25 |
| 49 | Si 4 | −0.0019 0.0093 0.0176 | 3.80 | 18.554 | 25 |
| 50 | Si 4 | 0.0015 0.0145 −0.0137 | 3.45 | 17.393 | 26 |
| 51 | Si 4 | 0.0199 −0.0023 −0.0002 | 3.98 | 19.634 | 25 |
| 52 | Si 7 | −0.0019 0.0093 0.0176 | 5.04 | 25.047 | 25 |
| 53 | Si 7 | 0.0015 0.0145 −0.0137 | 4.40 | 21.918 | 25 |
| 54 | Si 7 | 0.0199 −0.0023 −0.0002 | 6.03 | 30.771 | 25 |
| 55 | Si 10 | −0.0019 0.0093 0.0176 | 4.23 | 21.874 | 25 |
| 56 | Si 10 | 0.0015 0.0145 −0.0137 | 4.38 | 21.502 | 26 |
| 57 | Si 10 | 0.0199 −0.0023 −0.0002 | 6.67 | 32.948 | 25 |
| 58 | S 13 | −0.0019 0.0093 0.0176 | 2.80 | 13.700 | 25 |
| 59 | S 13 | 0.0015 0.0145 −0.0137 | 2.78 | 13.974 | 25 |
| 60 | S 13 | 0.0199 −0.0023 −0.0002 | 1.30 | 6.542 | 25 |
| 61 | S 16 | −0.0019 0.0093 0.0176 | 2.03 | 11.517 | 25 |
| 62 | S 16 | 0.0015 0.0145 −0.0137 | 2.81 | 13.145 | 25 |
| 63 | S 16 | 0.0199 −0.0023 −0.0002 | 0.90 | 5.101 | 26 |
| 64 | S 19 | −0.0019 0.0093 0.0176 | 2.73 | 12.553 | 25 |
| 65 | S 19 | 0.0015 0.0145 −0.0137 | 1.72 | 9.402 | 25 |
| 66 | S 19 | 0.0199 −0.0023 −0.0002 | 3.15 | 16.615 | 25 |
| 67 | S 22 | −0.0019 0.0093 0.0176 | 1.69 | 6.051 | 25 |
| 68 | S 22 | 0.0015 0.0145 −0.0137 | 0.88 | 6.387 | 25 |
| 69 | S 22 | 0.0199 −0.0023 −0.0002 | 4.21 | 19.214 | 25 |
| 70 | S 25 | −0.0019 0.0093 0.0176 | 2.91 | 13.346 | 26 |
| 71 | S 25 | 0.0015 0.0145 −0.0137 | 1.93 | 10.458 | 25 |
| 72 | S 25 | 0.0199 −0.0023 −0.0002 | 1.47 | 8.102 | 26 |
| 73 | S 28 | −0.0019 0.0093 0.0176 | 1.67 | 8.144 | 25 |
| 74 | S 28 | 0.0015 0.0145 −0.0137 | 1.56 | 8.034 | 25 |
| 75 | S 28 | 0.0199 −0.0023 −0.0002 | 2.80 | 12.603 | 25 |
| 76 | S 31 | −0.0019 0.0093 0.0176 | 0.74 | 6.300 | 26 |
| 77 | S 31 | 0.0015 0.0145 −0.0137 | 1.77 | 6.703 | 25 |
| 78 | S 31 | 0.0199 −0.0023 −0.0002 | 1.65 | 8.799 | 25 |
| 79 | S 34 | −0.0019 0.0093 0.0176 | 2.72 | 14.050 | 25 |
| 80 | S 34 | 0.0015 0.0145 −0.0137 | 3.13 | 15.387 | 25 |
| 81 | S 34 | 0.0199 −0.0023 −0.0002 | 0.56 | 3.333 | 25 |
| 82 | S 37 | −0.0019 0.0093 0.0176 | 1.48 | 4.792 | 26 |
| 83 | S 37 | 0.0015 0.0145 −0.0137 | 0.38 | 4.013 | 25 |
| 84 | S 37 | 0.0199 −0.0023 −0.0002 | 2.73 | 16.025 | 25 |
| 85 | Mn 40 | −0.0019 0.0093 0.0176 | 1.14 | 7.538 | 25 |
| 86 | Mn 40 | 0.0015 0.0145 −0.0137 | 1.85 | 7.944 | 25 |
| 87 | Mn 40 | 0.0199 −0.0023 −0.0002 | 1.70 | 8.006 | 25 |
| 88 | Mn 43 | −0.0019 0.0093 0.0176 | 1.61 | 7.579 | 26 |
| 89 | Mn 43 | 0.0015 0.0145 −0.0137 | 1.94 | 9.177 | 25 |
| 90 | Mn 43 | 0.0199 −0.0023 −0.0002 | 2.44 | 11.377 | 25 |

## The run that the report quotes

```
DAV:  19    -0.444467124968E+03    0.93356E-04   -0.29318E-04 11920   0.107E-01    0.384E-02
DAV:  20    -0.444467137665E+03   -0.12697E-04   -0.36242E-04 12144   0.882E-02    0.267E-02
DAV:  21    -0.444467123593E+03    0.14072E-04   -0.42099E-05 11312   0.525E-02    0.189E-02
DAV:  22    -0.444467114271E+03    0.93225E-05   -0.75266E-05 11728   0.400E-02    0.936E-03
DAV:  23    -0.444467108400E+03    0.58713E-05   -0.12894E-05  8808   0.203E-02    0.679E-03
DAV:  24    -0.444467103157E+03    0.52426E-05   -0.13865E-06  6272   0.148E-02    0.334E-03
DAV:  25    -0.444467103978E+03   -0.82154E-06   -0.37119E-06  7392   0.136E-02
   1 F= -.44446710E+03 E0= -.44446702E+03  d E =-.163208E-03  mag=    24.0027
```

```
  FREE ENERGIE OF THE ION-ELECTRON SYSTEM (eV)
  ---------------------------------------------------
  free  energy   TOTEN  =      -444.46710398 eV

  energy  without entropy=     -444.46694077  energy(sigma->0) =     -444.46702237
 POSITION                                       TOTAL-FORCE (eV/Angst)
 -----------------------------------------------------------------------------------
     -7.73907     -6.71560      4.12807        -1.015716      0.008571      0.262591
     -7.07976     -6.71332     -2.20529        -0.039438     -0.000741      0.022262
     -7.07976     -3.35666     -2.20529        -0.039367     -0.000297      0.022548
     -2.77888     -0.00000     -0.08535        -0.029303      0.001073      0.003234
     -2.77888     -6.71332     -0.08535        -0.007630     -0.003290      0.001014
     -2.77888     -3.35666     -0.08535        -0.007984      0.001928      0.000210
     -8.44552      0.00000     -1.31910         0.326407     -0.004808     -0.193533
     -8.44552     -6.71332     -1.31910         0.012792      0.013312     -0.016307
     -8.44552     -3.35666     -1.31910         0.013807     -0.011088     -0.016066
     -6.13300     -6.71331      4.06321         0.510557     -0.004254     -0.010853
     -5.45383     -6.71331     -2.27032         0.021620     -0.013891     -0.004296
     -5.45383     -3.35666     -2.27032         0.020679      0.017891     -0.005565
     -4.76252     -1.67833     -3.39888         0.027048     -0.026559     -0.011964
     -5.44170     -5.03499      2.93466         0.022836      0.025443     -0.010151
     -4.76252     -5.03499     -3.39888        -0.001770     -0.000519     -0.001998
     -2.19176     -8.39165      1.14677         0.013962      0.005344      0.016414
     -2.19176     -5.03499      1.14677         0.009471      0.000873      0.015417
     -2.19176     -1.67833      1.14677         0.013043     -0.003258      0.017273
     -4.89964     -0.00000     -0.22551         0.056631      0.000903      0.005185
     -4.89964     -6.71332     -0.22551         0.007844      0.001787     -0.008148
     -4.89964     -3.35666     -0.22551         0.008097     -0.001781     -0.007967
    -13.08479     -1.67833     -5.96364        -0.023856      0.001468     -0.028293
    -13.76397     -5.03499      0.36989        -0.023335      0.001230     -0.028543
    -13.76397     -1.67833      0.36989        -0.023346      0.001768     -0.028382
     -2.38759     -6.71332      4.43007         0.015245     -0.001226     -0.017004
     -1.70841     -6.71332     -1.90346         0.012755     -0.000344     -0.016609
     -1.70841     -3.35666     -1.90346         0.012408     -0.001334     -0.016159
    -10.66438     -6.71332      3.55152         0.046103      0.002265     -0.008659
    -10.66438     -3.35666      3.55152        -0.011534     -0.000503     -0.004718
     -9.98521     -3.35666     -2.78201        -0.011743      0.002843     -0.004888
    -13.79550     -6.71332      3.45136         0.010317     -0.000459      0.027760
    -13.79550     -3.35666      3.45136         0.008078     -0.001810      0.028081
    -13.11632     -3.35666     -2.88217         0.007965      0.001041      0.028259
     -8.48933     -1.67833      0.02081         0.013659      0.016996     -0.004263
     -8.48933     -8.39164      0.02081         0.017162     -0.018031     -0.007656
     -8.48933     -5.03499      0.02081         0.003685     -0.000083      0.011639
    -11.76945     -8.39165      0.16186         0.028723      0.000903     -0.026519
    -11.76945     -5.03499      0.16186         0.028587      0.001438     -0.025569
    -11.76945     -1.67833      0.16186         0.028594      0.001539     -0.026568
     -0.06984     -1.67833     -1.18913        -0.006635      0.003215      0.021736
     -0.06984     -8.39165     -1.18913        -0.006228      0.002560      0.021008
     -0.06984     -5.03499     -1.18913        -0.005458      0.002490      0.020716
    -11.61963     -1.67833     -2.26363        -0.016278     -0.017608      0.003094
    -12.29881     -5.03499      4.06990        -0.016285      0.002550      0.002507
    -11.61963     -5.03499     -2.26363        -0.012171     -0.007546     -0.000269
 -----------------------------------------------------------------------------------
    total drift:                               -0.006789     -0.013490      0.006206
```

## Frequencies at the wave vectors that the supercell holds, in THz

(0.333, −0.333, 0.000): 2.29 2.69 2.81 3.02 3.31 3.44 3.65 3.89 4.08 4.24 4.48 4.65 4.86 4.92 5.57 5.99 6.23 6.54 6.78 7.05 7.20 7.39 7.85 7.96 8.07 8.85 8.89 9.03 9.24 9.36 10.19 10.55 10.94 11.66 12.44 14.18 15.06 15.11 15.53 15.69 15.91 16.16 16.89 19.99 31.25

Further known sources of error: the form of the fit or interpolation.
